# The removal of an element for F1-1: LiInAgAuI6

Its self-consistent runs, the preliminary ones and those for corrections included. Energies and band edges depend on the cutoff and k-points, and different programs and functionals share no zero
| Program | Functional | Cutoff (eV) | Cell | Å³/atom | k-points | Energy (eV) | Pressure (GPa) | Largest force (eV/Å) |
| --- | --- | --- | --- | --- | --- | --- | --- | --- |
| VASP | r2scan+rvv10 (spin) | 500 | Ag2Au2In2I12 | 40.586 | 5 | −478.07089 |  | 0.2565 |
| VASP | r2scan+rvv10 | 600 | Ag2Au2In2I12 | 39.423 | 10 | −478.51926 | 0.095 | 0.2045 |
| VASP | r2scan+rvv10 | 600 | Ag2Au2In2I12 | 39.477 | 10 | −478.54074 | 0.004 | 0.0134 |
| VASP | r2scan+rvv10 | 600 | Ag2Au2In2I12 | 39.477 | 28 | −478.54123 | −0.014 | 0.0145 |
| VASP | r2scan+rvv10 (spin) | 500 | Ag2Au2In2I12 | 41.140 | 5 | −477.48856 |  | 0.5307 |
| VASP | r2scan+rvv10 (spin) | 600 | Ag2Au2In2I12 | 39.458 | 7 | −478.32663 | 0.000 | 0.3444 |
| VASP | r2scan+rvv10 (spin) | 600 | Ag2Au2In2I12 | 39.561 | 7 | −478.53694 | −0.030 | 0.0234 |
| VASP | r2scan+rvv10 (spin) | 600 | Ag2Au2In2I12 | 39.507 | 7 | −478.54064 | −0.013 | 0.0244 |
| VASP | r2scan+rvv10 | 600 | Ag2Au2In2I12 | 39.507 | 28 | −478.54121 | −0.026 | 0.0237 |
| VASP | r2scan+rvv10 | 600 | Ag2Au2In2I12 | 39.434 | 16 | −478.54195 | 0.030 | 0.0151 |
| VASP | r2scan+rvv10 (spin) | 500 | In2I6 | 41.817 | 10 | −195.37711 |  | 0.0607 |
| VASP | r2scan+rvv10 | 600 | In2I6 | 39.795 | 6 | −195.40604 | 0.000 | 0.0164 |
| VASP | r2scan+rvv10 | 600 | In2I6 | 39.795 | 24 | −195.42693 | −0.039 | 0.0298 |
| VASP | r2scan+rvv10 (spin) | 500 | Au2Ag2I8 | 33.120 | 6 | −332.74737 |  | 0.1972 |
| VASP | r2scan+rvv10 | 600 | Au2Ag2I8 | 33.364 | 6 | −332.82670 | 0.016 | 0.0103 |
| VASP | r2scan+rvv10 | 600 | Au2Ag2I8 | 33.364 | 26 | −332.74585 | 0.071 | 0.0742 |
| VASP | r2scan+rvv10 (spin) | 500 | Au2Ag2I8 | 33.364 | 14 | −332.69211 |  | 0.0684 |
| VASP | r2scan+rvv10 | 500 | Au2Ag2I8 | 33.364 | 14 | −332.69211 |  | 0.0691 |
| VASP | r2scan+rvv10 (spin) | 500 | Au2Ag2I8 | 33.364 | 14 | −332.69211 |  | 0.0688 |
| VASP | r2scan+rvv10 (spin) | 500 | Au2Ag2I8 | 33.364 | 14 | −332.69211 |  | 0.0687 |
| VASP | r2scan+rvv10 | 600 | Au2Ag2I8 | 33.364 | 42 | −332.74704 | 0.070 | 0.0721 |
| VASP | r2scan+rvv10 (spin) | 500 | In1Ag1I4 | 42.815 | 5 | −141.28781 |  | 0.0257 |
| VASP | r2scan+rvv10 | 600 | In1Ag1I4 | 40.975 | 5 | −141.33024 | −0.001 | 0.0044 |
| VASP | r2scan+rvv10 | 600 | In1Ag1I4 | 40.975 | 14 | −141.37982 | −0.116 | 0.0291 |
| VASP | r2scan+rvv10 | 600 | Ag2Au2In2I12 | 39.434 | 16 | −478.54195 | 0.004 | 0.0076 |
